# Charges and bonding: KRb4Mg9Au4H27, polymorph S8

Calculated with VASP (r²SCAN+rVV10, r²SCAN and HSE06).

The nominal charges in KRb4Mg9Au4H27 are K +1, Rb +1, Mg +2, Au +1 and H -1.

Charges and bonding of KRb4Mg9Au4H27 in polymorph S8
Structure: S8 (P1), 45 atoms
Method: Bader basins of the density in r²SCAN with rVV10, by critic2

Bader charges (e) and basin volumes (Å³), as each element's mean (± is the change with lighter settings and to HSE06, and at least 0.01)
Rb: +0.82 ± 0.01, nominal charge +1, volume 29.3, sites from +0.81 to +0.84
K: +0.81 ± 0.01, nominal charge +1, volume 21.3
Mg: +1.61 ± 0.02, nominal charge +2, volume 6.1, sites from +1.60 to +1.63
H: -0.66 ± 0.01, nominal charge -1, volume 12.9, sites from -0.82 to -0.26
Au: -0.22 ± 0.01, nominal charge +1, volume 30.9, sites from -0.28 to -0.18
Nominal charges are assumed with the formula, for every polymorph alike, and need not be this structure's oxidation states

Hirshfeld charges (e), as each element's mean
Rb +0.31, K +0.26, Mg +0.21, H -0.14, Au +0.07

Least density on the line between neighbours (e/Å³), as a mean, with their mean distance and the ELF there
H–Au: 0.93 at 1.64 Å, ELF 0.52
Mg–H: 0.20 at 1.97 Å, ELF 0.88
Au–Au: 0.19 at 3.09 Å, ELF 0.14
K–H: 0.10 at 2.59 Å, ELF 0.05
Rb–Au: 0.09 at 3.36 Å, ELF 0.05
Rb–H: 0.07 at 2.91 Å, ELF 0.04
K–Au: 0.06 at 3.47 Å, ELF 0.03
Rb–Rb: 0.02 at 3.99 Å, ELF 0.01
Only the outer shell of Mg counts in this ELF, which raises it beside that element even where a bond is ionic. A high value there doesn't show covalent bonding.

Range of the smooth density's electrostatic energy at the nuclei, among each element's sites (eV; not core levels: no exchange, correlation or one-centre terms)
Rb 0.34, K 0.00, Mg 0.83, H 2.30, Au 0.41

Wall time and hardware
Rough PBE steps, only to start the orbitals (for the charges; the 2 starts that it took to settle the electrons), in VASP at 600 eV, 45 atoms of S8 (P1), 8 k-points, 124 bands: 261 s on 16 CPU cores (Intel(R) Xeon(R) Processor)
r²SCAN+rVV10, self-consistent (for the charges; the 2 passes that it took to settle the electrons), in VASP at 600 eV, 45 atoms of S8 (P1), 8 k-points, 124 bands: 1171 s on 16 CPU cores (Intel(R) Xeon(R) Processor)
r²SCAN+rVV10, ELF of converged orbitals (for the charges), in VASP at 600 eV, 45 atoms of S8 (P1), 8 k-points, 124 bands: 12 s on 16 CPU cores (Intel(R) Xeon(R) Processor)
Rough PBE steps, only to start the orbitals (for the charges' error bars; the 2 starts that it took to settle the electrons), in VASP at 500 eV, 45 atoms of S8 (P1), 8 k-points, 124 bands: 187 s on 16 CPU cores (Intel(R) Xeon(R) Processor)
r²SCAN, self-consistent (for the charges' error bars; the 2 passes that it took to settle the electrons), in VASP at 500 eV, 45 atoms of S8 (P1), 8 k-points, 124 bands: 624 s on 16 CPU cores (Intel(R) Xeon(R) Processor)
HSE06, self-consistent from converged r²SCAN orbitals (for the charges' error bars), in VASP at 500 eV, 45 atoms of S8 (P1), 8 k-points, 100 bands: 1435 s on 16 CPU cores (Intel(R) Xeon(R) Processor)
Bader basins in critic2, 45 atoms of S8 (P1), grid 150×160×160: 13.6 s with 16 CPU threads (Intel(R) Xeon(R) Processor)
Hirshfeld charges in critic2, 45 atoms of S8 (P1), grid 150×160×160: 42.4 s with 16 CPU threads (Intel(R) Xeon(R) Processor)
